# The linear electro-optic effect: LiLaYGe3Se9Cl, polymorph F1

The nominal charges in LiLaYGe3Se9Cl are Li +1, La +3, Y +3, Ge +4, Se -2 and Cl -1.

## Ordering F1-1 (Pm)

It stands for 84% of the polymorph at 300 K. Its modes are its own, so what follows isn't averaged with other orderings.

The modes are from r²SCAN+rVV10, and the response to a field from r²SCAN, in our DFT code.

A field changes the inverse of ε∞ by r times the field, which is the linear electro-optic effect. In a field too fast for the crystal to change its shape, r has two parts. The electrons' is −4d/n⁴ along a principal axis, from the second-harmonic tensor d that was calculated with the piezoelectricity. In pm/V, with the light's pairs xx, yy, zz, yz, xz and xy as rows and the field along x, y and z as columns, it is:

```
-3.221  -0.159   0.000
 3.946  -0.102  -0.001
-0.928   2.710   0.001
 0.001  -0.001   3.077
 0.000   0.001  -1.013
-0.424   4.210   0.001
```

The ions' part comes from modes that both carry a dipole p and have a Raman tensor R. A field E moves the mode by p·E/ω², which changes ε∞ by 4πR/V times that. The dipoles and tensors are those calculated for the infrared and Raman spectra. Each mode gives the following to r₆₂, the largest entry of the whole, and to its own largest entry, in pm/V:

| cm⁻¹ | Symmetry | Size of p (e/√amu) | Size of R (Å²/√amu) | To r₆₂ | Its largest |
| --- | --- | --- | --- | --- | --- |
| 27.6 | A″ | 0.0463 | 0.872 | 0.0000 | 0.1732 |
| 28.3 | A′ | 0.1738 | 2.246 | 1.7973 | 1.7973 |
| 30.3 | A″ | 0.0178 | 1.800 | 0.0000 | 0.1094 |
| 33.7 | A′ | 0.0670 | 1.791 | -0.0008 | 0.5009 |
| 36.9 | A′ | 0.1462 | 3.081 | 0.5127 | 1.0672 |
| 37.8 | A″ | 0.0041 | 0.449 | 0.0000 | 0.0042 |
| 38.0 | A′ | 0.1653 | 1.660 | 0.2911 | 0.8429 |
| 38.8 | A′ | 0.0532 | 1.526 | 0.0629 | 0.2071 |
| 39.1 | A″ | 0.0084 | 1.473 | 0.0000 | 0.0261 |
| 42.9 | A″ | 0.0012 | 0.204 | 0.0000 | 0.0004 |
| 44.6 | A′ | 0.0735 | 1.148 | -0.0865 | 0.1300 |
| 47.8 | A″ | 0.0197 | 0.386 | 0.0000 | 0.0127 |
| 50.0 | A″ | 0.0608 | 1.729 | 0.0000 | 0.1093 |
| 50.6 | A′ | 0.0896 | 2.146 | 0.1728 | 0.1997 |
| 52.3 | A′ | 0.1805 | 2.189 | 0.3907 | 0.3907 |
| 52.4 | A″ | 0.0435 | 1.023 | 0.0000 | 0.0526 |
| 53.2 | A′ | 0.1179 | 1.249 | 0.1296 | 0.1296 |
| 56.2 | A″ | 0.0119 | 0.520 | 0.0000 | 0.0072 |
| 57.4 | A′ | 0.1596 | 2.257 | 0.1279 | 0.4186 |
| 60.0 | A′ | 0.0553 | 0.417 | -0.0127 | 0.0213 |
| 60.0 | A″ | 0.0199 | 1.237 | 0.0000 | 0.0179 |
| 61.0 | A′ | 0.0897 | 1.025 | 0.0140 | 0.1058 |
| 61.7 | A′ | 0.2037 | 2.945 | 0.1843 | 0.5712 |
| 61.9 | A″ | 0.0214 | 1.224 | 0.0000 | 0.0244 |
| 64.1 | A′ | 0.1985 | 1.971 | 0.2952 | 0.3517 |
| 64.5 | A″ | 0.0242 | 2.396 | 0.0000 | 0.0488 |
| 65.5 | A′ | 0.0369 | 1.374 | 0.0037 | 0.0491 |
| 65.5 | A″ | 0.0447 | 1.367 | 0.0000 | 0.0508 |
| 67.3 | A′ | 0.0844 | 1.427 | 0.0788 | 0.0788 |
| 68.6 | A″ | 0.0470 | 0.592 | 0.0000 | 0.0223 |
| 69.1 | A″ | 0.0185 | 0.369 | 0.0000 | 0.0052 |
| 70.0 | A′ | 0.0485 | 1.827 | 0.0150 | 0.0569 |
| 70.3 | A′ | 0.0392 | 1.376 | 0.0089 | 0.0264 |
| 70.5 | A″ | 0.0269 | 0.587 | 0.0000 | 0.0114 |
| 72.6 | A′ | 0.0427 | 3.104 | -0.0135 | 0.1042 |
| 73.6 | A″ | 0.0070 | 3.186 | 0.0000 | 0.0135 |
| 74.3 | A′ | 0.1688 | 0.984 | 0.0877 | 0.0877 |
| 74.7 | A″ | 0.0334 | 0.932 | 0.0000 | 0.0197 |
| 75.7 | A′ | 0.1875 | 2.013 | 0.1678 | 0.2392 |
| 75.9 | A′ | 0.1691 | 2.871 | 0.0208 | 0.3375 |
| 76.6 | A″ | 0.0066 | 3.603 | 0.0000 | 0.0131 |
| 77.4 | A″ | 0.0006 | 0.817 | 0.0000 | 0.0002 |
| 77.8 | A″ | 0.0493 | 0.809 | 0.0000 | 0.0231 |
| 78.7 | A′ | 0.1329 | 0.685 | -0.0229 | 0.0459 |
| 79.8 | A″ | 0.0047 | 2.237 | 0.0000 | 0.0057 |
| 81.0 | A′ | 0.0632 | 2.083 | -0.0089 | 0.0862 |
| 82.3 | A′ | 0.2073 | 0.923 | 0.0018 | 0.1291 |
| 83.4 | A″ | 0.1253 | 1.058 | 0.0000 | 0.0641 |
| 85.6 | A′ | 0.0680 | 0.931 | 0.0134 | 0.0294 |
| 86.6 | A″ | 0.0277 | 1.459 | 0.0000 | 0.0189 |
| 87.7 | A′ | 0.1519 | 1.843 | 0.0620 | 0.1255 |
| 89.8 | A″ | 0.0367 | 0.748 | 0.0000 | 0.0119 |
| 90.5 | A′ | 0.0886 | 1.086 | -0.0087 | 0.0308 |
| 93.7 | A′ | 0.1016 | 0.388 | 0.0107 | 0.0219 |
| 94.4 | A′ | 0.0832 | 0.889 | -0.0001 | 0.0372 |
| 95.1 | A″ | 0.0140 | 3.489 | 0.0000 | 0.0191 |
| 96.1 | A″ | 0.0790 | 2.838 | 0.0000 | 0.0864 |
| 97.0 | A′ | 0.2087 | 1.998 | 0.1048 | 0.1355 |
| 97.6 | A′ | 0.0646 | 2.406 | -0.0310 | 0.0667 |
| 98.8 | A″ | 0.0369 | 4.833 | 0.0000 | 0.0494 |
| 101.1 | A″ | 0.0327 | 5.239 | 0.0000 | 0.0568 |
| 103.4 | A″ | 0.0857 | 3.236 | 0.0000 | 0.0747 |
| 104.9 | A′ | 0.1567 | 1.494 | 0.0731 | 0.0756 |
| 106.3 | A″ | 0.0290 | 2.180 | 0.0000 | 0.0200 |
| 107.3 | A′ | 0.0614 | 1.075 | 0.0147 | 0.0208 |
| 107.8 | A″ | 0.0561 | 4.356 | 0.0000 | 0.0747 |
| 110.4 | A′ | 0.0455 | 1.830 | 0.0010 | 0.0241 |
| 111.0 | A″ | 0.1419 | 0.259 | 0.0000 | 0.0105 |
| 111.7 | A″ | 0.0779 | 3.720 | 0.0000 | 0.0880 |
| 111.8 | A′ | 0.0959 | 4.555 | 0.0130 | 0.1141 |
| 112.3 | A″ | 0.1219 | 3.629 | 0.0000 | 0.1054 |
| 113.8 | A″ | 0.0490 | 1.390 | 0.0000 | 0.0182 |
| 114.9 | A′ | 0.0081 | 1.160 | 0.0006 | 0.0022 |
| 115.3 | A″ | 0.0552 | 2.259 | 0.0000 | 0.0301 |
| 117.0 | A″ | 0.1703 | 1.024 | 0.0000 | 0.0453 |
| 117.6 | A′ | 0.1546 | 1.351 | 0.0571 | 0.0571 |
| 118.2 | A″ | 0.0342 | 0.600 | 0.0000 | 0.0041 |
| 118.8 | A′ | 0.0822 | 0.597 | 0.0089 | 0.0102 |
| 120.2 | A″ | 0.0355 | 0.707 | 0.0000 | 0.0048 |
| 120.3 | A′ | 0.0819 | 1.673 | 0.0196 | 0.0241 |
| 121.1 | A′ | 0.1843 | 2.312 | 0.0012 | 0.0940 |
| 122.5 | A″ | 0.0064 | 0.252 | 0.0000 | 0.0004 |
| 123.7 | A′ | 0.3058 | 6.041 | 0.0531 | 0.4516 |
| 124.9 | A′ | 0.3503 | 8.152 | 0.5563 | 0.5563 |
| 125.7 | A″ | 0.0145 | 1.999 | 0.0000 | 0.0058 |
| 128.0 | A′ | 0.4098 | 7.446 | 0.5550 | 0.5550 |
| 128.8 | A′ | 0.1225 | 3.015 | 0.0752 | 0.0752 |
| 130.8 | A′ | 0.0836 | 2.666 | -0.0235 | 0.0283 |
| 132.7 | A″ | 0.3497 | 0.692 | 0.0000 | 0.0481 |
| 133.9 | A′ | 0.2231 | 5.424 | 0.0325 | 0.2587 |
| 134.6 | A″ | 0.0075 | 1.318 | 0.0000 | 0.0017 |
| 136.1 | A′ | 0.1238 | 1.142 | -0.0064 | 0.0210 |
| 137.4 | A″ | 0.2500 | 1.202 | 0.0000 | 0.0604 |
| 139.3 | A″ | 0.2336 | 0.392 | 0.0000 | 0.0156 |
| 140.4 | A′ | 0.0682 | 0.714 | -0.0034 | 0.0070 |
| 143.7 | A″ | 0.3703 | 1.361 | 0.0000 | 0.0681 |
| 144.0 | A′ | 0.0729 | 2.418 | 0.0118 | 0.0218 |
| 145.0 | A″ | 0.1377 | 1.081 | 0.0000 | 0.0222 |
| 145.1 | A′ | 0.0751 | 2.729 | 0.0171 | 0.0231 |
| 146.8 | A′ | 0.1122 | 0.888 | 0.0065 | 0.0190 |
| 149.0 | A″ | 0.0890 | 0.514 | 0.0000 | 0.0056 |
| 149.4 | A″ | 0.1161 | 0.745 | 0.0000 | 0.0134 |
| 149.7 | A′ | 0.1938 | 2.189 | 0.0070 | 0.0485 |
| 150.8 | A′ | 0.2282 | 4.694 | 0.0028 | 0.1691 |
| 152.1 | A″ | 0.0917 | 0.494 | 0.0000 | 0.0059 |
| 153.7 | A′ | 0.5238 | 2.025 | 0.0170 | 0.1376 |
| 156.2 | A′ | 0.3101 | 1.212 | -0.0225 | 0.0599 |
| 157.5 | A′ | 0.3711 | 2.721 | -0.0091 | 0.1307 |
| 157.5 | A″ | 0.0267 | 1.900 | 0.0000 | 0.0064 |
| 160.2 | A′ | 0.2340 | 4.771 | 0.0528 | 0.1457 |
| 161.4 | A′ | 0.5392 | 3.626 | 0.0338 | 0.2865 |
| 163.0 | A′ | 0.5156 | 1.823 | 0.0003 | 0.1484 |
| 165.9 | A″ | 0.9266 | 1.544 | 0.0000 | 0.1383 |
| 168.0 | A′ | 0.2279 | 3.918 | -0.0326 | 0.0924 |
| 169.0 | A′ | 0.1205 | 0.968 | 0.0098 | 0.0163 |
| 169.2 | A″ | 0.2509 | 1.216 | 0.0000 | 0.0277 |
| 171.3 | A″ | 0.2833 | 1.436 | 0.0000 | 0.0484 |
| 173.2 | A′ | 0.1507 | 1.469 | -0.0114 | 0.0212 |
| 173.9 | A″ | 0.2120 | 1.228 | 0.0000 | 0.0325 |
| 175.0 | A′ | 0.1261 | 1.757 | 0.0018 | 0.0248 |
| 178.3 | A″ | 0.0769 | 0.436 | 0.0000 | 0.0038 |
| 178.7 | A′ | 0.0263 | 1.420 | 0.0006 | 0.0039 |
| 183.5 | A′ | 0.4764 | 3.479 | -0.0434 | 0.1334 |
| 185.2 | A′ | 0.4315 | 2.532 | -0.0458 | 0.0996 |
| 186.3 | A′ | 0.1166 | 2.361 | 0.0161 | 0.0185 |
| 186.8 | A″ | 0.0937 | 0.518 | 0.0000 | 0.0039 |
| 190.7 | A″ | 0.0301 | 1.287 | 0.0000 | 0.0037 |
| 194.5 | A″ | 0.0393 | 2.145 | 0.0000 | 0.0062 |
| 194.7 | A′ | 0.6188 | 2.812 | 0.0956 | 0.2310 |
| 195.0 | A′ | 0.2834 | 1.348 | 0.0151 | 0.0335 |
| 196.0 | A″ | 1.0533 | 2.675 | 0.0000 | 0.2282 |
| 197.6 | A″ | 0.0903 | 6.458 | 0.0000 | 0.0394 |
| 198.1 | A′ | 0.0766 | 3.759 | -0.0246 | 0.0246 |
| 198.6 | A″ | 0.3555 | 8.604 | 0.0000 | 0.2219 |
| 198.8 | A′ | 0.2840 | 4.686 | 0.0007 | 0.1476 |
| 200.1 | A″ | 0.4685 | 0.704 | 0.0000 | 0.0313 |
| 202.2 | A″ | 0.8031 | 3.186 | 0.0000 | 0.2183 |
| 205.1 | A″ | 0.6582 | 4.139 | 0.0000 | 0.2310 |
| 206.6 | A′ | 0.2073 | 18.676 | 0.0100 | 0.3231 |
| 206.9 | A″ | 0.8007 | 6.381 | 0.0000 | 0.4162 |
| 208.6 | A′ | 0.1681 | 17.053 | 0.0874 | 0.1963 |
| 209.6 | A′ | 0.2966 | 7.052 | -0.0337 | 0.1665 |
| 210.5 | A′ | 0.0724 | 22.193 | 0.0036 | 0.1167 |
| 216.8 | A″ | 0.0547 | 0.271 | 0.0000 | 0.0010 |
| 223.8 | A″ | 0.2739 | 0.585 | 0.0000 | 0.0121 |
| 223.9 | A′ | 0.1150 | 1.497 | 0.0005 | 0.0189 |
| 225.7 | A′ | 0.1371 | 1.901 | -0.0084 | 0.0275 |
| 226.9 | A″ | 0.3486 | 3.418 | 0.0000 | 0.0712 |
| 230.9 | A′ | 0.3182 | 5.021 | -0.0297 | 0.1018 |
| 231.6 | A″ | 0.1910 | 3.480 | 0.0000 | 0.0442 |
| 235.4 | A′ | 0.1883 | 0.617 | 0.0020 | 0.0061 |
| 236.9 | A′ | 0.1520 | 0.589 | 0.0015 | 0.0051 |
| 238.2 | A′ | 0.3636 | 1.595 | -0.0066 | 0.0582 |
| 241.5 | A′ | 0.1958 | 3.107 | 0.0035 | 0.0412 |
| 244.3 | A″ | 0.1318 | 0.790 | 0.0000 | 0.0060 |
| 254.0 | A′ | 0.0196 | 2.747 | -0.0005 | 0.0042 |
| 257.2 | A″ | 0.0329 | 0.105 | 0.0000 | 0.0002 |
| 260.2 | A″ | 0.0674 | 1.785 | 0.0000 | 0.0063 |
| 260.5 | A′ | 0.6823 | 2.642 | -0.0442 | 0.0835 |
| 267.3 | A″ | 0.1002 | 2.744 | 0.0000 | 0.0132 |
| 273.2 | A″ | 0.1322 | 0.237 | 0.0000 | 0.0014 |
| 274.6 | A′ | 0.2348 | 3.939 | -0.0011 | 0.0739 |
| 275.7 | A′ | 0.2444 | 2.262 | -0.0032 | 0.0339 |
| 276.3 | A″ | 0.1626 | 2.060 | 0.0000 | 0.0130 |
| 277.8 | A′ | 0.2165 | 4.378 | -0.0087 | 0.0428 |
| 278.6 | A″ | 0.2287 | 0.960 | 0.0000 | 0.0101 |
| 280.7 | A″ | 0.1630 | 1.239 | 0.0000 | 0.0071 |
| 290.1 | A′ | 0.7867 | 12.504 | -0.1801 | 0.3489 |
| 291.0 | A″ | 0.0496 | 4.133 | 0.0000 | 0.0079 |
| 296.0 | A′ | 0.5869 | 9.842 | -0.1385 | 0.2111 |
| 298.0 | A′ | 0.8982 | 7.849 | -0.0013 | 0.4464 |
| 298.5 | A″ | 0.0355 | 0.677 | 0.0000 | 0.0010 |
| 300.4 | A″ | 0.2820 | 1.242 | 0.0000 | 0.0132 |
| 301.9 | A″ | 0.1114 | 1.061 | 0.0000 | 0.0037 |
| 302.7 | A′ | 0.4776 | 11.295 | -0.1634 | 0.1895 |
| 307.4 | A′ | 0.2526 | 3.298 | 0.0120 | 0.0280 |
| 309.9 | A″ | 0.0002 | 0.504 | 0.0000 | 0.0000 |
| 311.4 | A″ | 0.1055 | 1.626 | 0.0000 | 0.0049 |
| 313.4 | A′ | 0.4825 | 7.386 | -0.0432 | 0.1485 |
| 313.9 | A′ | 0.3461 | 10.229 | -0.0149 | 0.1288 |
| 317.2 | A′ | 0.5520 | 8.349 | -0.0798 | 0.1311 |
| 322.6 | A′ | 0.4260 | 9.529 | 0.0120 | 0.1656 |
| 328.1 | A″ | 0.0602 | 1.111 | 0.0000 | 0.0019 |
| 328.2 | A′ | 0.6996 | 9.702 | -0.1665 | 0.1948 |
| 330.7 | A″ | 0.4112 | 3.434 | 0.0000 | 0.0405 |
| 337.1 | A′ | 0.4623 | 2.996 | -0.0001 | 0.0780 |
| 361.0 | A′ | 0.5499 | 1.734 | 0.0063 | 0.0210 |
| 371.6 | A″ | 0.3416 | 1.277 | 0.0000 | 0.0103 |
| 425.5 | A′ | 0.6892 | 2.541 | 0.0160 | 0.0435 |

Together with the electrons' part, the tensor at zero strain is:

```
-5.497  -1.718   0.001
 6.701  -0.314  -0.002
-0.586   0.253   0.000
 0.001  -0.002   2.407
 0.001   0.000  -0.535
-0.548   9.337   0.000
```

So r₆₂ is 4.210 from the electrons plus 5.128 from the ions, or 9.337 pm/V. The estimate for d gives an error under 0.001, an error of 0.351 Å² in each atom's Raman slopes 0.097, the tests of the frequencies 0.054 and the error of ε∞ 0.061, which is 0.127 in quadrature. A slow field also strains the crystal, which adds a part that isn't included. The light's frequency is taken as zero.

The error bars are numerical, and rounded up. They leave out the functional's own error, which is usually the larger, and all effects of temperature.

## Ordering F1-4 (P1)

It stands for 15% of the polymorph at 300 K. Its modes are its own, so what follows isn't averaged with other orderings.

The modes are from r²SCAN+rVV10, and the response to a field from r²SCAN, in our DFT code.

A field changes the inverse of ε∞ by r times the field, which is the linear electro-optic effect. In a field too fast for the crystal to change its shape, r has two parts. The electrons' is −4d/n⁴ along a principal axis, from the second-harmonic tensor d that was calculated with the piezoelectricity. In pm/V, with the light's pairs xx, yy, zz, yz, xz and xy as rows and the field along x, y and z as columns, it is:

```
-3.878   0.119   0.033
 3.810  -0.344  -0.027
-1.860   2.646   0.227
 0.032  -0.019   2.951
 0.026   0.030  -2.171
-0.156   4.075   0.046
```

The ions' part comes from modes that both carry a dipole p and have a Raman tensor R. A field E moves the mode by p·E/ω², which changes ε∞ by 4πR/V times that. The dipoles and tensors are those calculated for the infrared and Raman spectra. Each mode gives the following to r₆₂, the largest entry of the whole, and to its own largest entry, in pm/V:

| cm⁻¹ | Symmetry | Size of p (e/√amu) | Size of R (Å²/√amu) | To r₆₂ | Its largest |
| --- | --- | --- | --- | --- | --- |
| 26.9 | A | 0.1148 | 1.117 | 0.4932 | 0.4932 |
| 28.8 | A | 0.1819 | 2.149 | 0.1976 | 2.0982 |
| 29.2 | A | 0.1343 | 2.323 | 1.2916 | 1.2916 |
| 30.4 | A | 0.0741 | 2.050 | 0.2715 | 0.3794 |
| 35.3 | A | 0.0402 | 1.604 | -0.0191 | 0.2233 |
| 36.4 | A | 0.0251 | 1.668 | 0.0376 | 0.1166 |
| 38.6 | A | 0.1442 | 1.986 | 0.3519 | 0.7592 |
| 39.4 | A | 0.0235 | 1.355 | 0.0160 | 0.0410 |
| 39.9 | A | 0.0255 | 0.916 | 0.0129 | 0.0548 |
| 41.5 | A | 0.1214 | 2.349 | -0.0047 | 0.6999 |
| 42.0 | A | 0.1377 | 2.472 | 0.6312 | 0.6312 |
| 46.3 | A | 0.1326 | 1.580 | 0.1987 | 0.2716 |
| 47.6 | A | 0.0939 | 1.250 | 0.0188 | 0.1295 |
| 48.6 | A | 0.0597 | 1.637 | 0.0129 | 0.0626 |
| 50.7 | A | 0.0561 | 1.287 | 0.0525 | 0.0789 |
| 53.7 | A | 0.1067 | 1.349 | 0.1411 | 0.1411 |
| 54.4 | A | 0.0515 | 0.824 | 0.0309 | 0.0309 |
| 55.4 | A | 0.0067 | 0.316 | 0.0001 | 0.0019 |
| 56.2 | A | 0.0601 | 0.678 | -0.0234 | 0.0240 |
| 59.2 | A | 0.0190 | 0.523 | 0.0006 | 0.0074 |
| 59.9 | A | 0.1105 | 1.463 | -0.0494 | 0.1852 |
| 60.4 | A | 0.0697 | 1.367 | 0.0251 | 0.0837 |
| 62.0 | A | 0.0751 | 1.020 | 0.0052 | 0.0502 |
| 62.6 | A | 0.2230 | 2.949 | 0.0905 | 0.5825 |
| 63.6 | A | 0.0650 | 2.804 | -0.0008 | 0.1459 |
| 64.2 | A | 0.1012 | 1.187 | 0.0724 | 0.0762 |
| 65.2 | A | 0.0949 | 1.687 | 0.0393 | 0.1024 |
| 66.3 | A | 0.0262 | 1.393 | 0.0135 | 0.0249 |
| 67.4 | A | 0.0636 | 1.388 | 0.0077 | 0.0336 |
| 68.0 | A | 0.0730 | 0.513 | 0.0121 | 0.0239 |
| 69.0 | A | 0.0336 | 1.676 | 0.0005 | 0.0256 |
| 70.0 | A | 0.0874 | 1.647 | 0.0602 | 0.0855 |
| 70.6 | A | 0.0937 | 1.179 | 0.0675 | 0.0675 |
| 71.0 | A | 0.0579 | 2.458 | 0.0076 | 0.0786 |
| 72.2 | A | 0.0342 | 1.436 | 0.0152 | 0.0240 |
| 72.5 | A | 0.0929 | 2.536 | 0.0190 | 0.1620 |
| 74.6 | A | 0.2211 | 2.623 | 0.0360 | 0.3904 |
| 74.8 | A | 0.0520 | 1.987 | 0.0115 | 0.0433 |
| 76.0 | A | 0.0539 | 1.684 | 0.0002 | 0.0571 |
| 76.1 | A | 0.0619 | 1.871 | -0.0039 | 0.0611 |
| 76.8 | A | 0.0913 | 1.169 | 0.0368 | 0.0420 |
| 77.1 | A | 0.0634 | 2.704 | -0.0028 | 0.0776 |
| 77.9 | A | 0.0941 | 0.830 | 0.0244 | 0.0349 |
| 78.7 | A | 0.1147 | 1.896 | 0.0203 | 0.0828 |
| 79.0 | A | 0.0806 | 1.877 | -0.0112 | 0.0602 |
| 81.2 | A | 0.1549 | 1.653 | 0.0059 | 0.1308 |
| 81.7 | A | 0.0602 | 1.640 | -0.0058 | 0.0599 |
| 83.9 | A | 0.0771 | 1.592 | -0.0012 | 0.0415 |
| 84.6 | A | 0.0879 | 1.192 | 0.0045 | 0.0376 |
| 85.9 | A | 0.0580 | 1.644 | 0.0035 | 0.0307 |
| 87.8 | A | 0.1441 | 1.760 | 0.0304 | 0.1158 |
| 89.3 | A | 0.0809 | 1.203 | -0.0009 | 0.0307 |
| 90.3 | A | 0.0958 | 1.267 | -0.0055 | 0.0267 |
| 92.9 | A | 0.0621 | 1.168 | -0.0003 | 0.0221 |
| 93.7 | A | 0.0676 | 1.295 | -0.0097 | 0.0221 |
| 95.5 | A | 0.1820 | 3.037 | 0.0582 | 0.1660 |
| 96.1 | A | 0.0654 | 3.223 | 0.0387 | 0.0526 |
| 96.7 | A | 0.0931 | 2.362 | 0.0154 | 0.0717 |
| 97.1 | A | 0.1505 | 1.560 | 0.0125 | 0.0599 |
| 100.1 | A | 0.0556 | 7.170 | 0.0004 | 0.1061 |
| 100.7 | A | 0.0373 | 2.381 | -0.0019 | 0.0277 |
| 102.8 | A | 0.0439 | 1.767 | 0.0001 | 0.0181 |
| 104.4 | A | 0.1512 | 1.674 | 0.0638 | 0.0638 |
| 105.3 | A | 0.1115 | 1.429 | 0.0267 | 0.0337 |
| 106.5 | A | 0.0335 | 5.038 | 0.0037 | 0.0378 |
| 108.4 | A | 0.0171 | 1.462 | -0.0002 | 0.0069 |
| 109.3 | A | 0.1262 | 2.531 | 0.0000 | 0.0744 |
| 109.9 | A | 0.1800 | 2.772 | 0.0077 | 0.1060 |
| 111.1 | A | 0.0224 | 3.161 | -0.0001 | 0.0167 |
| 111.3 | A | 0.0787 | 2.993 | 0.0041 | 0.0482 |
| 112.5 | A | 0.0970 | 2.601 | -0.0076 | 0.0532 |
| 114.5 | A | 0.0532 | 0.892 | 0.0023 | 0.0061 |
| 115.0 | A | 0.0681 | 1.400 | 0.0083 | 0.0159 |
| 116.0 | A | 0.0501 | 1.592 | 0.0000 | 0.0126 |
| 116.8 | A | 0.0632 | 1.961 | 0.0138 | 0.0168 |
| 117.5 | A | 0.1262 | 2.134 | 0.0145 | 0.0500 |
| 118.5 | A | 0.1726 | 2.718 | 0.1264 | 0.1264 |
| 119.6 | A | 0.0957 | 2.192 | -0.0020 | 0.0552 |
| 120.3 | A | 0.0876 | 2.014 | 0.0034 | 0.0385 |
| 120.9 | A | 0.0316 | 0.921 | 0.0004 | 0.0098 |
| 121.0 | A | 0.1550 | 1.419 | 0.0136 | 0.0471 |
| 123.2 | A | 0.2535 | 3.175 | 0.1969 | 0.1969 |
| 124.7 | A | 0.0971 | 2.778 | 0.0087 | 0.0377 |
| 125.4 | A | 0.3004 | 8.956 | 0.4122 | 0.4122 |
| 126.2 | A | 0.3728 | 5.050 | 0.0963 | 0.3930 |
| 128.4 | A | 0.0550 | 2.336 | 0.0316 | 0.0316 |
| 129.0 | A | 0.3338 | 6.417 | 0.4214 | 0.4214 |
| 130.7 | A | 0.1126 | 2.379 | -0.0330 | 0.0351 |
| 133.7 | A | 0.1553 | 4.652 | 0.0036 | 0.1275 |
| 134.4 | A | 0.1221 | 0.782 | 0.0000 | 0.0180 |
| 135.2 | A | 0.1179 | 2.046 | 0.0024 | 0.0472 |
| 135.7 | A | 0.1451 | 2.329 | 0.0147 | 0.0481 |
| 136.4 | A | 0.1178 | 1.392 | 0.0000 | 0.0291 |
| 140.7 | A | 0.2253 | 0.367 | -0.0003 | 0.0104 |
| 142.3 | A | 0.2242 | 1.069 | -0.0009 | 0.0558 |
| 143.1 | A | 0.1129 | 0.724 | 0.0010 | 0.0112 |
| 145.6 | A | 0.3307 | 2.447 | -0.0009 | 0.1224 |
| 146.4 | A | 0.3078 | 2.104 | 0.0056 | 0.0786 |
| 146.9 | A | 0.1618 | 3.160 | 0.0313 | 0.0575 |
| 147.5 | A | 0.1640 | 1.613 | -0.0005 | 0.0419 |
| 148.1 | A | 0.1039 | 1.770 | -0.0009 | 0.0238 |
| 148.9 | A | 0.1223 | 1.851 | 0.0137 | 0.0202 |
| 150.5 | A | 0.2015 | 1.186 | -0.0017 | 0.0289 |
| 151.0 | A | 0.2040 | 3.213 | -0.0202 | 0.0805 |
| 152.2 | A | 0.2383 | 0.951 | 0.0002 | 0.0331 |
| 153.3 | A | 0.4278 | 1.550 | -0.0054 | 0.0964 |
| 155.9 | A | 0.7414 | 2.119 | 0.0084 | 0.2099 |
| 158.7 | A | 0.2031 | 1.268 | -0.0064 | 0.0214 |
| 159.6 | A | 0.4386 | 3.954 | 0.0491 | 0.2377 |
| 161.0 | A | 0.5338 | 2.601 | 0.0319 | 0.1359 |
| 161.9 | A | 0.1161 | 1.005 | -0.0019 | 0.0151 |
| 162.8 | A | 0.2713 | 0.990 | -0.0062 | 0.0277 |
| 165.0 | A | 0.3371 | 4.378 | -0.0186 | 0.1378 |
| 166.2 | A | 0.3136 | 2.452 | 0.0027 | 0.0809 |
| 166.6 | A | 0.3792 | 1.144 | 0.0047 | 0.0379 |
| 168.2 | A | 0.3995 | 2.609 | 0.0163 | 0.0846 |
| 169.0 | A | 0.4703 | 1.152 | -0.0188 | 0.0458 |
| 171.5 | A | 0.2585 | 1.039 | 0.0036 | 0.0241 |
| 174.1 | A | 0.1498 | 2.158 | 0.0000 | 0.0390 |
| 177.6 | A | 0.3576 | 3.361 | 0.0144 | 0.1210 |
| 179.1 | A | 0.1002 | 1.145 | -0.0001 | 0.0191 |
| 182.4 | A | 0.4341 | 2.002 | -0.0010 | 0.0867 |
| 183.1 | A | 0.1677 | 1.944 | -0.0225 | 0.0287 |
| 184.9 | A | 0.5291 | 3.222 | -0.0603 | 0.1350 |
| 186.7 | A | 0.2223 | 1.786 | 0.0052 | 0.0528 |
| 187.5 | A | 0.2124 | 1.010 | -0.0021 | 0.0163 |
| 191.9 | A | 0.2744 | 1.884 | 0.0196 | 0.0278 |
| 192.4 | A | 0.6555 | 2.928 | 0.0009 | 0.1086 |
| 193.5 | A | 0.3849 | 3.535 | 0.0256 | 0.0702 |
| 194.3 | A | 0.4173 | 2.141 | -0.0026 | 0.0688 |
| 195.9 | A | 0.4988 | 0.708 | 0.0139 | 0.0234 |
| 197.1 | A | 0.1500 | 4.190 | 0.0134 | 0.0432 |
| 197.5 | A | 0.7369 | 9.230 | 0.0019 | 0.4385 |
| 198.4 | A | 0.1596 | 5.058 | -0.0059 | 0.0790 |
| 199.2 | A | 0.1661 | 1.923 | 0.0004 | 0.0318 |
| 199.8 | A | 0.2992 | 3.388 | 0.0144 | 0.0609 |
| 201.8 | A | 0.8298 | 4.491 | -0.0062 | 0.2482 |
| 204.6 | A | 0.6025 | 7.272 | 0.0002 | 0.3116 |
| 204.9 | A | 0.3417 | 11.821 | -0.0333 | 0.3044 |
| 206.9 | A | 0.7176 | 10.885 | 0.0016 | 0.5888 |
| 208.2 | A | 0.2377 | 12.314 | 0.1040 | 0.1694 |
| 209.0 | A | 0.2229 | 9.844 | -0.0055 | 0.2547 |
| 209.5 | A | 0.2430 | 25.756 | 0.0010 | 0.4736 |
| 216.3 | A | 0.0817 | 1.353 | -0.0060 | 0.0086 |
| 221.2 | A | 0.2344 | 4.107 | -0.0042 | 0.0821 |
| 223.4 | A | 0.1356 | 1.973 | 0.0008 | 0.0174 |
| 225.7 | A | 0.1794 | 2.241 | 0.0017 | 0.0167 |
| 226.7 | A | 0.2878 | 3.409 | -0.0035 | 0.0486 |
| 229.8 | A | 0.3842 | 3.585 | -0.0081 | 0.0706 |
| 231.7 | A | 0.1996 | 4.289 | -0.0092 | 0.0384 |
| 234.4 | A | 0.2376 | 1.235 | 0.0046 | 0.0202 |
| 237.1 | A | 0.1970 | 2.836 | 0.0004 | 0.0307 |
| 237.8 | A | 0.3764 | 2.028 | -0.0332 | 0.0486 |
| 241.4 | A | 0.2754 | 2.509 | 0.0209 | 0.0391 |
| 244.0 | A | 0.0607 | 2.483 | 0.0004 | 0.0061 |
| 252.3 | A | 0.3711 | 3.255 | -0.0125 | 0.0684 |
| 253.0 | A | 0.5636 | 2.605 | -0.0446 | 0.0830 |
| 257.6 | A | 0.0801 | 0.616 | -0.0003 | 0.0023 |
| 259.9 | A | 0.0743 | 2.019 | -0.0001 | 0.0075 |
| 266.8 | A | 0.0827 | 2.053 | 0.0000 | 0.0072 |
| 273.0 | A | 0.1399 | 0.970 | -0.0001 | 0.0063 |
| 275.3 | A | 0.3353 | 4.416 | -0.0036 | 0.0975 |
| 276.1 | A | 0.1037 | 2.399 | -0.0002 | 0.0144 |
| 276.1 | A | 0.1417 | 2.953 | 0.0001 | 0.0146 |
| 278.2 | A | 0.2146 | 2.746 | -0.0017 | 0.0301 |
| 278.6 | A | 0.1810 | 1.295 | -0.0001 | 0.0078 |
| 280.8 | A | 0.1724 | 0.990 | 0.0000 | 0.0081 |
| 290.2 | A | 0.6964 | 11.625 | -0.1901 | 0.2904 |
| 291.7 | A | 0.2244 | 4.857 | -0.0100 | 0.0225 |
| 295.3 | A | 0.6244 | 9.505 | -0.1447 | 0.1901 |
| 295.7 | A | 0.3740 | 3.934 | -0.0304 | 0.0371 |
| 296.7 | A | 0.1354 | 1.869 | -0.0009 | 0.0111 |
| 298.7 | A | 0.8128 | 7.090 | -0.0111 | 0.3141 |
| 300.8 | A | 0.4731 | 3.740 | 0.0012 | 0.1148 |
| 302.1 | A | 0.3776 | 11.568 | -0.1012 | 0.1587 |
| 306.7 | A | 0.3056 | 7.398 | -0.0321 | 0.0755 |
| 309.5 | A | 0.0582 | 1.272 | -0.0025 | 0.0025 |
| 311.3 | A | 0.1751 | 3.569 | -0.0051 | 0.0134 |
| 313.0 | A | 0.5927 | 12.124 | -0.1081 | 0.2863 |
| 314.4 | A | 0.5390 | 3.898 | 0.0051 | 0.0857 |
| 314.8 | A | 0.1637 | 3.384 | -0.0219 | 0.0219 |
| 321.8 | A | 0.3772 | 8.859 | 0.0090 | 0.1450 |
| 324.3 | A | 0.3909 | 6.588 | -0.0614 | 0.0750 |
| 327.9 | A | 0.5046 | 5.909 | -0.0523 | 0.0523 |
| 328.5 | A | 0.4732 | 4.462 | -0.0456 | 0.0502 |
| 332.9 | A | 0.4354 | 3.395 | 0.0002 | 0.0791 |
| 359.1 | A | 0.5653 | 1.571 | 0.0061 | 0.0179 |
| 372.8 | A | 0.3382 | 1.326 | 0.0001 | 0.0091 |
| 426.4 | A | 0.6883 | 2.476 | 0.0150 | 0.0432 |

Together with the electrons' part, the tensor at zero strain is:

```
-8.678  -2.758   0.159
 7.326   0.104  -0.030
-0.962   0.624   0.260
 0.130  -0.002   2.361
-0.047  -0.013  -1.722
-0.083   9.146   0.069
```

So r₆₂ is 4.075 from the electrons plus 5.071 from the ions, or 9.146 pm/V. The estimate for d gives an error of 0.004, an error of 0.425 Å² in each atom's Raman slopes 0.109, the tests of the frequencies 0.071 and the error of ε∞ 0.061, which is 0.143 in quadrature. A slow field also strains the crystal, which adds a part that isn't included. The light's frequency is taken as zero.

The error bars are numerical, and rounded up. They leave out the functional's own error, which is usually the larger, and all effects of temperature.
